# A search for the first reaction for S11: Lu3B8Sb5O24

Its self-consistent runs, the preliminary ones and those for corrections included. Energies and band edges depend on the cutoff and k-points, and different programs and functionals share no zero
| Program | Functional | Cutoff (eV) | Cell | Å³/atom | k-points | Energy (eV) | Pressure (GPa) | Largest force (eV/Å) |
| --- | --- | --- | --- | --- | --- | --- | --- | --- |
| VASP | r2scan+rvv10 (spin) | 500 | Sb8O12 | 16.799 | 8 | −300.57746 |  | 0.0768 |
| VASP | r2scan+rvv10 | 600 | Sb8O12 | 16.336 | 6 | −300.61835 | 0.066 | 0.0153 |
| VASP | r2scan+rvv10 | 600 | Sb8O12 | 16.336 | 18 | −300.62714 | 0.058 | 0.0168 |
| VASP | r2scan+rvv10 (spin) | 500 | Lu12B20O48 | 9.002 | 4 | −1126.08541 |  | 0.2871 |
| VASP | r2scan+rvv10 | 600 | Lu12B20O48 | 9.015 | 3 | −1126.11354 | 0.077 | 0.0192 |
| VASP | r2scan+rvv10 | 600 | Lu12B20O48 | 9.015 | 14 | −1126.11597 | 0.380 | 0.0177 |
| VASP | r2scan+rvv10 (spin) | 500 | B3Sb1O6 | 11.191 | 17 | −104.93920 |  | 0.0986 |
| VASP | r2scan+rvv10 | 600 | B3Sb1O6 | 10.706 | 12 | −104.98718 | −0.053 | 0.0099 |
| VASP | r2scan+rvv10 | 600 | B3Sb1O6 | 10.706 | 57 | −104.98760 | −0.067 | 0.0105 |
| VASP | r2scan+rvv10 (spin) | 500 | Sb8O12 | 18.829 | 3 | −300.31503 |  | 0.0117 |
| VASP | r2scan+rvv10 | 600 | Sb8O12 | 17.200 | 3 | −300.48100 | −0.006 | 0.0084 |
| VASP | r2scan+rvv10 | 600 | Sb8O12 | 17.200 | 8 | −300.53118 | −0.085 | 0.0261 |
| VASP | r2scan+rvv10 | 600 | O1H2 | 650.000 | 1 | −15.06425 | −0.002 | 0.0013 |
| VASP | r2scan+rvv10 | 600 | O1H2 | 650.000 | 1 | −15.06426 | −0.002 | 0.0012 |
| VASP | r2scan+rvv10 (spin) | 500 | H24O12 | 7.553 | 6 | −189.25167 |  | 0.1471 |
| VASP | r2scan+rvv10 | 600 | H24O12 | 7.623 | 6 | −189.36414 | 0.038 | 0.0126 |
| VASP | r2scan+rvv10 | 600 | H24O12 | 7.623 | 16 | −189.36403 | −0.232 | 0.0126 |
| VASP | r2scan+rvv10 (spin) | 500 | H24O12 | 7.799 | 6 | −189.14530 |  | 0.1302 |
| VASP | r2scan+rvv10 | 600 | H24O12 | 7.701 | 6 | −189.29033 | 0.054 | 0.0072 |
| VASP | r2scan+rvv10 | 600 | H24O12 | 7.701 | 18 | −189.29000 | −0.189 | 0.0077 |
| VASP | r2scan+rvv10 (spin) | 500 | H8O4 | 6.227 | 12 | −63.04217 |  | 0.1829 |
| VASP | r2scan+rvv10 | 600 | H8O4 | 6.065 | 12 | −63.09342 | 0.128 | 0.0228 |
| VASP | r2scan+rvv10 | 600 | H8O4 | 6.065 | 40 | −63.09315 | −0.150 | 0.0230 |
| VASP | r2scan+rvv10 (spin) | 500 | Lu2B12H6O24 | 9.408 | 4 | −430.68534 |  | 0.1348 |
| VASP | r2scan+rvv10 | 600 | Lu2B12H6O24 | 9.250 | 4 | −430.78715 | −0.024 | 0.0026 |
| VASP | r2scan+rvv10 | 600 | Lu2B12H6O24 | 9.250 | 13 | −430.78709 | −0.088 | 0.0033 |
